# Inelastic neutron scattering: Os5Pd3, polymorph S3

Os5Pd3 is treated as an alloy, with no charges.

Inelastic neutron scattering of polymorph S3: peaks of a powder's coherent one-phonon spectrum at 20 K, from the learned potential's phonons, averaged over Q from 2 to 10 1/Å
A peak is a bin, 0.38 meV wide, that stands over three combined standard errors above the dip between it and any higher one. The search starts after the first bin that lies wholly above 0.1 THz, and at most the ten highest are listed.
| Energy (meV) | THz | S (fm² per meV and atom) | Standard error of S over ten batches of directions |
| --- | --- | --- | --- |
| 16.2 | 3.91 | 0.1700 | ±0.0062 |
| 22.6 | 5.47 | 0.1346 | ±0.0045 |
| 24.5 | 5.93 | 0.1170 | ±0.0063 |
| 26.4 | 6.39 | 0.1349 | ±0.0015 |
| 27.2 | 6.57 | 0.1472 | ±0.0041 |

Limits and warnings
The bars cover the sampling alone. Incoherent scattering, absorption, scattering by several phonons and the modes' widths are left out, as is which Q and E an instrument can reach.

Wall time and hardware
The phonons, the pair distributions and the neutron spectra together, in the learned potential, for S3 (16 atoms in the cell): 32 s on one H100 and 20 CPU cores, both shared with up to five other calculations.
